# A search for the first reaction for F2-1: Cs8Sr2Mn2HgPb3Br24

Its self-consistent runs, the preliminary ones and those for corrections included. Energies and band edges depend on the cutoff and k-points, and different programs and functionals share no zero
| Program | Functional | Cutoff (eV) | Cell | Å³/atom | k-points | Energy (eV) | Pressure (GPa) | Largest force (eV/Å) |
| --- | --- | --- | --- | --- | --- | --- | --- | --- |
| VASP | r2scan+rvv10 (spin) | 500 | Cs14Hg6Br26 | 41.017 | 2 | −1067.75777 |  | 0.0660 |
| VASP | r2scan+rvv10 | 600 | Cs14Hg6Br26 | 38.597 | 2 | −1068.10421 | 0.024 | 0.0049 |
| VASP | r2scan+rvv10 | 600 | Cs14Hg6Br26 | 38.597 | 6 | −1068.10812 | 0.038 | 0.0046 |
| VASP | r2scan+rvv10 (spin) | 500 | Cs6Hg6Br18 | 38.167 | 4 | −720.22051 |  | 0.0595 |
| VASP | r2scan+rvv10 | 600 | Cs6Hg6Br18 | 36.256 | 3 | −720.37319 | 0.025 | 0.0071 |
| VASP | r2scan+rvv10 | 600 | Cs6Hg6Br18 | 36.256 | 9 | −720.43742 | −0.017 | 0.0171 |
| VASP | r2scan+rvv10 (spin) | 500 | Cs2Mn2Br6 | 33.256 | 6 | −179.16561 |  | 0.0202 |
| VASP | r2scan+rvv10 (spin) | 600 | Cs2Mn2Br6 | 32.061 | 4 | −179.17616 | 0.027 | 0.0009 |
| VASP | r2scan+rvv10 (spin) | 500 | Cs2Mn2Br6 | 32.061 | 6 | −179.26619 |  | 0.0137 |
| VASP | r2scan+rvv10 (spin) | 500 | Cs2Mn2Br6 | 32.061 | 6 | −179.19415 |  | 0.0083 |
| VASP | r2scan+rvv10 (spin) | 500 | Cs4Mn4Br12 | 32.061 | 12 | −358.47068 |  | 0.1271 |
| VASP | r2scan+rvv10 (spin) | 500 | Cs2Mn2Br6 | 32.061 | 12 | −179.19605 |  | 0.0068 |
| VASP | r2scan+rvv10 (spin) | 600 | Cs2Mn2Br6 | 32.061 | 12 | −179.28892 | −0.206 | 0.0090 |
| VASP | r2scan+rvv10 (spin) | 500 | Cs4Pb4Br12 | 38.512 | 5 | −513.87940 |  | 0.0308 |
| VASP | r2scan+rvv10 | 600 | Cs4Pb4Br12 | 36.936 | 4 | −513.97778 | 0.017 | 0.0114 |
| VASP | r2scan+rvv10 | 600 | Cs4Pb4Br12 | 36.936 | 14 | −513.96605 | 0.038 | 0.0125 |
| VASP | r2scan+rvv10 (spin) | 500 | Sr8Cs4Br20 | 34.530 | 5 | −598.33726 |  | 0.0322 |
| VASP | r2scan+rvv10 | 600 | Sr8Cs4Br20 | 33.548 | 3 | −598.40547 | 0.010 | 0.0053 |
| VASP | r2scan+rvv10 | 600 | Sr8Cs4Br20 | 33.548 | 10 | −598.41346 | 0.011 | 0.0057 |
| VASP | r2scan+rvv10 (spin) | 500 | Mn1Pt8 | 15.168 | 9 | −426.71487 |  | 0.0458 |
| VASP | r2scan+rvv10 (spin) | 600 | Mn1Pt8 | 14.988 | 15 | −426.98108 | 0.009 | 0.0043 |
| VASP | r2scan+rvv10 (spin) | 500 | Mn2Pt16 | 14.988 | 34 | −853.17473 |  | 0.0544 |
| VASP | r2scan+rvv10 (spin) | 500 | Mn1Pt8 | 14.988 | 31 | −426.66257 |  | 0.0123 |
| VASP | r2scan+rvv10 (spin) | 500 | Mn1Pt8 | 14.988 | 29 | −426.68134 |  | 0.0637 |
| VASP | r2scan+rvv10 (spin) | 500 | Mn2Pt16 | 14.988 | 18 | −853.26527 |  | 0.0517 |
| VASP | r2scan+rvv10 (spin) | 500 | Mn2Pt16 | 14.988 | 28 | −853.25955 |  | 0.0271 |
| VASP | r2scan+rvv10 (spin) | 600 | Mn1Pt8 | 14.988 | 42 | −426.73642 | 0.245 | 0.0377 |
| VASP | r2scan+rvv10 (spin) | 500 | Cs2Pt1Br6 | 35.051 | 3 | −193.03608 |  | 0.0234 |
| VASP | r2scan+rvv10 | 600 | Cs2Pt1Br6 | 33.449 | 3 | −193.03308 | −0.011 | 0.0005 |
| VASP | r2scan+rvv10 | 600 | Cs2Pt1Br6 | 33.449 | 8 | −193.08658 | −0.086 | 0.0227 |
| VASP | r2scan+rvv10 (spin) | 500 | Mn1Pt7 | 15.200 | 8 | −375.49381 |  | 0.0000 |
| VASP | r2scan+rvv10 (spin) | 600 | Mn1Pt7 | 15.027 | 8 | −375.56226 | −0.042 | 0.0000 |
| VASP | r2scan+rvv10 (spin) | 500 | Mn2Pt14 | 15.027 | 20 | −751.13862 |  | 0.0000 |
| VASP | r2scan+rvv10 (spin) | 500 | Mn1Pt7 | 15.027 | 16 | −375.51435 |  | 0.0000 |
| VASP | r2scan+rvv10 (spin) | 500 | Mn2Pt14 | 15.027 | 16 | −751.11239 |  | 0.0000 |
| VASP | r2scan+rvv10 (spin) | 600 | Mn2Pt14 | 15.027 | 30 | −751.36449 | −0.139 | 0.0000 |
| VASP | r2scan+rvv10 (spin) | 500 | Cs8Hg4Br16 | 41.567 | 5 | −653.85237 |  | 0.0666 |
| VASP | r2scan+rvv10 | 600 | Cs8Hg4Br16 | 39.213 | 3 | −653.99998 | 0.031 | 0.0043 |
| VASP | r2scan+rvv10 | 600 | Cs8Hg4Br16 | 39.213 | 10 | −654.00865 | 0.046 | 0.0049 |
| VASP | r2scan+rvv10 (spin) | 500 | Cs6Mn2Br10 | 40.163 | 4 | −352.78245 |  | 0.0141 |
| VASP | r2scan+rvv10 (spin) | 600 | Cs6Mn2Br10 | 38.404 | 3 | −352.85669 | 0.008 | 0.0009 |
| VASP | r2scan+rvv10 (spin) | 500 | Cs6Mn2Br10 | 38.404 | 4 | −352.84228 |  | 0.0036 |
| VASP | r2scan+rvv10 (spin) | 500 | Cs6Mn2Br10 | 38.404 | 4 | −352.84185 |  | 0.0021 |
| VASP | r2scan+rvv10 (spin) | 500 | Cs12Mn4Br20 | 38.404 | 3 | −705.68331 |  | 0.0018 |
| VASP | r2scan+rvv10 (spin) | 600 | Cs6Mn2Br10 | 38.404 | 8 | −352.86246 | 0.000 | 0.0008 |
| VASP | r2scan+rvv10 (spin) | 500 | Cs2Pb4Br10 | 35.542 | 5 | −426.89856 |  | 0.0271 |
| VASP | r2scan+rvv10 | 600 | Cs2Pb4Br10 | 33.509 | 3 | −427.00223 | 0.027 | 0.0020 |
| VASP | r2scan+rvv10 | 600 | Cs2Pb4Br10 | 33.509 | 9 | −427.00117 | 0.036 | 0.0039 |
